# Thermoelectric transport: Zr5Po4F12, polymorph S8

The nominal charges in Zr5Po4F12 are Zr +4, Po -2 and F -1.

Seebeck coefficient from the bands alone at 300 K, by net doping, for S8 with a gap of 1.25 eV, in μV/K (VASP, r²SCAN without spin–orbit coupling; BoltzTraP2; ± is the largest change with a tenth of the k-points left out)
| State | Carriers | 10¹⁸ per cm³ | 10¹⁹ | 10²⁰ | 10¹⁹, with the rate following the density of states |
| --- | --- | --- | --- | --- | --- |
| S8 | holes | +567 | +369 ± 1 | +176 | +341 |
| S8 | electrons | −581 | −382 ± 1 | −181 | −386 |

No power factor or zT
Neither is given for holes and electrons, since their scattering wasn't calculated.
